# Optical properties: Os5Pd3, polymorph S4

Os5Pd3 is treated as an alloy, with no charges.

Optical properties of Os5Pd3 in polymorph S4
Structure: S4 (P3m1), 16 atoms
Method: independent electrons in r²SCAN+rVV10, with an assumed damping of 0.1 eV
Left out: excitons, local fields (not in the ±; a field response has them), transitions that need a phonon, spin–orbit coupling in the spectrum, bands over 24 eV up, off-diagonal parts between bands


VASP, squared plasma energy along x, y, z (eV²; no gap; filling smeared by 0.2 eV; no spin)
16×16×2: 42.061, 42.061, 5.513
17×17×2: 50.584, 50.584, 5.223
18×18×2: 49.801, 49.801, 5.737
mean: 47.482, 47.482, 5.491
used in its place: principal plasma energies from a separate interpolation of the bands in BoltzTraP2 (their errors aren't in the ± below), along their own axes: 2.385 eV along (0.00, 0.00, 1.00), 6.577 eV along (1.00, 0.00, 0.00) and 6.577 eV along (0.00, 1.00, 0.00)
no free electrons' plasma edge (ε₁ is already positive at 0.1 eV) along: z

First and highest prominent peaks of the mean ε₂ between bands from 0.3 to 10 eV
2.90 eV: 30.38
These are local peaks, and ε₂ between bands is larger at lower energies: 51.8 at 1 eV

Highest prominent peak of the loss function below 23 eV
15.7 eV: 0.43

Colour of reflected daylight (CIELAB)
L* 79, a* 4, b* -3

Values (of the mean spectrum of three close k-meshes; ± is their scatter, and at least the last digit; the count along a₃ wasn't varied)
Plasma energy of the free electrons, as a root mean square (eV): 5.54
Least principal plasma energy (eV): 2.38
Greatest principal plasma energy (eV): 6.58
Plasma edge along x, where ε₁ first rises through zero (eV): 1.87 ± 0.02
Plasma edge along y, where ε₁ first rises through zero (eV): 1.87 ± 0.02
Reflectance at 193 nm (%): 61.5 ± 0.8
Reflectance at 450 nm (%): 58.9 ± 0.2
Reflectance at 589 nm (%): 55.5 ± 0.3
Reflectance at 1550 nm (%): 86.3 ± 0.2



Wall time and hardware
Rough PBE steps, only to start the orbitals (for the spectrum; the 2 starts that it took to settle the electrons), in VASP at 600 eV, 16 atoms of S4 (P3m1), 24 k-points, 150 bands: 843 s on 16 CPU cores (AMD EPYC)
r²SCAN+rVV10, self-consistent (for the spectrum; the 2 passes that it took to settle the electrons), in VASP at 600 eV, 16 atoms of S4 (P3m1), 24 k-points, 150 bands: 1536 s on 16 CPU cores (AMD EPYC)
r²SCAN+rVV10, dielectric function at the held density (for the spectrum), in VASP at 600 eV, 16 atoms of S4 (P3m1), 60 k-points, 224 bands: 374 s on 16 CPU cores (AMD EPYC)
r²SCAN+rVV10, dielectric function at the held density (for the spectrum), in VASP at 600 eV, 16 atoms of S4 (P3m1), 66 k-points, 224 bands: 400 s on 16 CPU cores (AMD EPYC)
r²SCAN+rVV10, dielectric function at the held density (for the spectrum), in VASP at 600 eV, 16 atoms of S4 (P3m1), 74 k-points, 224 bands: 427 s on 16 CPU cores (AMD EPYC)

Further known sources of error: the limited number of empty bands.
